# An interface by DFT for S3: Na4Li4In5Cu5P6

Its self-consistent runs, the preliminary ones and those for corrections included. Energies and band edges depend on the cutoff and k-points, and different programs and functionals share no zero
| Program | Functional | Cutoff (eV) | Cell | Å³/atom | k-points | Energy (eV) | Pressure (GPa) | Largest force (eV/Å) |
| --- | --- | --- | --- | --- | --- | --- | --- | --- |
| Our DFT code | r2scan | 500 | Na8Li8Cu10In10P12 | 18.359 | 8 | −145109.20839 | 0.788 | 0.0536 |
| Our DFT code | r2scan | 500 | Na8Li8Cu10In10P12 | 18.643 | 28 | −145109.34029 | 0.002 | 0.0025 |
| Our DFT code | r2scan | 500 | Na8Li8Cu10In10P12 | 18.643 | 52 | −145109.34078 | 0.004 | 0.0085 |
| Our DFT code | r2scan | 500 | Al1 | 16.241 | 29 | −540.40094 | −1.466 | 0.0000 |
| Our DFT code | r2scan | 500 | Al1 | 15.899 | 172 | −540.41248 | 0.001 | 0.0000 |
| Our DFT code | r2scan | 500 | Al1 | 15.913 | 364 | −540.41011 | 0.000 | 0.0000 |
| Our DFT code | r2scan | 500 | Cu10Li8P12In10Na8 | 44.514 | 10 | −145103.57072 | −0.228 | 0.3893 |
| Our DFT code | r2scan | 500 | Cu10Li8P12In10Na8 | 44.514 | 22 | −145103.57564 | −0.227 | 0.3846 |
| Our DFT code | r2scan | 500 | Na8Li8Cu10In10P12 | 18.643 | 148 | −145109.37847 | −0.006 | 0.1187 |
| Our DFT code | r2scan | 500 | Cu10Li8P12In10Na8 | 44.514 | 10 | −145103.75127 | −0.250 | 0.0219 |
| Our DFT code | r2scan | 500 | Al6 | 31.754 | 28 | −3241.40263 | −0.643 | 0.0028 |
| Our DFT code | r2scan | 500 | Al6 | 31.754 | 66 | −3241.39719 | −0.659 | 0.1740 |
| Our DFT code | r2scan | 500 | Al1 | 15.913 | 3471 | −540.41080 | 0.033 | 0.0000 |
| Our DFT code | r2scan | 500 | Al6 | 33.944 | 85 | −3241.19912 | −2.321 | 0.0169 |
| Our DFT code | r2scan | 500 | Cu10Li8P12In10Na8Al60 | 28.478 | 8 | −177522.10154 | −1.642 | 0.2719 |
| Our DFT code | r2scan | 500 | Cu10Li8P12In10Na8Al60 | 28.478 | 19 | −177521.71963 | −1.641 | 0.2394 |
| Our DFT code | r2scan | 500 | Cu10Li8P12In10Na8 | 64.076 | 19 | −145103.74309 | −0.174 | 0.1249 |
| Our DFT code | r2scan | 500 | Cu10Li8P12In10Na8 | 64.076 | 8 | −145103.80610 | −0.162 | 0.0578 |
| Our DFT code | r2scan | 500 | Cu10Li8P12In10Na8 | 64.076 | 8 | −145103.79269 | −0.175 | 0.1726 |
| Our DFT code | r2scan | 500 | Al60 | 51.260 | 19 | −32411.79436 | −1.515 | 0.0464 |
